# Phonons of SiSe2 in DFT: Si3SnHgSe9

Calculated with VASP (r²SCAN+rVV10) and phonopy.

## The displacements

| Run | Atom | Displacement (Å) | Energy above the undisplaced cell (meV) | Restoring force over displacement (eV/Å²) | Electronic steps |
| --- | --- | --- | --- | --- | --- |
| 1 | Si 1 | −0.0088 −0.0145 −0.0106 | 2.92 | 15.805 | 10 |
| 2 | Si 1 | −0.0088 0.0145 −0.0106 | 3.66 | 18.187 | 10 |
| 3 | Si 1 | 0.0047 0.0000 −0.0194 | 2.50 | 13.981 | 10 |
| 4 | Se 17 | −0.0088 −0.0145 −0.0106 | 1.51 | 10.598 | 10 |
| 5 | Se 17 | −0.0088 0.0145 −0.0106 | 1.77 | 9.725 | 10 |
| 6 | Se 17 | 0.0047 0.0000 −0.0194 | 0.86 | 3.619 | 10 |
| 7 | Se 33 | −0.0088 −0.0145 −0.0106 | 1.99 | 7.928 | 10 |
| 8 | Se 33 | −0.0088 0.0145 −0.0106 | 1.13 | 12.182 | 10 |
| 9 | Se 33 | 0.0047 0.0000 −0.0194 | 2.57 | 12.333 | 10 |
| 10 | Si 1 | 0.0088 0.0145 0.0106 | 3.43 | 15.935 | 10 |
| 11 | Si 1 | 0.0088 −0.0145 0.0106 | 3.59 | 18.090 | 10 |
| 12 | Si 1 | −0.0047 0.0000 0.0194 | 3.24 | 14.726 | 10 |
| 13 | Se 17 | 0.0088 0.0145 0.0106 | 2.68 | 10.344 | 10 |
| 14 | Se 17 | 0.0088 −0.0145 0.0106 | 2.11 | 9.673 | 10 |
| 15 | Se 17 | −0.0047 0.0000 0.0194 | 0.58 | 3.603 | 10 |
| 16 | Se 33 | 0.0088 0.0145 0.0106 | 1.17 | 7.919 | 10 |
| 17 | Se 33 | 0.0088 −0.0145 0.0106 | 3.69 | 11.910 | 10 |
| 18 | Se 33 | −0.0047 0.0000 0.0194 | 2.22 | 11.643 | 10 |

## The run that the report quotes

```
DAV:   4    -0.616051225827E+03    0.14472E-01   -0.14786E-01   368   0.742E-01    0.397E-01
DAV:   5    -0.616049604074E+03    0.16218E-02   -0.12023E-02   400   0.247E-01    0.849E-02
DAV:   6    -0.616049743803E+03   -0.13973E-03   -0.10152E-03   424   0.621E-02    0.629E-02
DAV:   7    -0.616049714067E+03    0.29736E-04   -0.50681E-05   416   0.157E-02    0.386E-02
DAV:   8    -0.616049712413E+03    0.16548E-05   -0.16493E-05   424   0.751E-03    0.189E-02
DAV:   9    -0.616049710148E+03    0.22642E-05   -0.70184E-06   368   0.498E-03    0.548E-03
DAV:  10    -0.616049711069E+03   -0.92099E-06   -0.12977E-06   224   0.233E-03
   1 F= -.61604971E+03 E0= -.61604971E+03  d E =-.596402E-11
```

```
  FREE ENERGIE OF THE ION-ELECTRON SYSTEM (eV)
  ---------------------------------------------------
  free  energy   TOTEN  =      -616.04971107 eV

  energy  without entropy=     -616.04971107  energy(sigma->0) =     -616.04971107
 POSITION                                       TOTAL-FORCE (eV/Angst)
 -----------------------------------------------------------------------------------
     -6.17931      3.01653    -11.30776         0.038719     -0.005380     -0.310026
     -4.72687      3.01653    -17.30956         0.003841     -0.005390     -0.006423
      0.28728      3.01653    -11.27600         0.005560     -0.009102     -0.017041
     -1.16045      3.01653     -5.29364         0.008431     -0.010649     -0.015641
     -0.23438     -1.11492    -15.69582        -0.003879     -0.007450      0.010748
     -1.68211     -1.11492     -9.71346        -0.008219     -0.012320      0.014512
     -6.69627     -1.11492    -15.74703        -0.006802     -0.005106      0.014843
     -5.24853     -1.11492    -21.72938        -0.006786     -0.015308      0.010043
     -0.95824     -3.01653    -12.70464        -0.007689      0.011885      0.015491
     -2.40598     -3.01653     -6.72228         0.011868     -0.003819      0.024660
     -7.42013     -3.01653    -12.75585        -0.004413      0.010808      0.014932
     -5.97240     -3.01653    -18.73821        -0.005415      0.008578      0.018742
     -6.89847      1.11492     -8.33602        -0.013843     -0.029636      0.004542
     -5.45074      1.11492    -14.31838         0.000382      0.020337      0.007713
     -0.43658      1.11492     -8.28482         0.005711      0.010880     -0.013252
     -1.88431      1.11492     -2.30246         0.005151      0.007743     -0.013395
     -5.28816      5.03045    -11.96182        -0.072171     -0.064785      0.030988
     -3.84043      5.03045    -17.94417        -0.038124     -0.015280     -0.004264
     -3.84043     -3.23244    -17.94417        -0.039877     -0.013965     -0.003281
     -5.28816     -3.23244    -11.96182        -0.041378     -0.013934     -0.002155
     -6.13497      0.89900    -21.09477         0.044221     -0.006268      0.004113
     -7.58271      0.89900    -15.11241         0.039207     -0.016930     -0.000298
     -2.56855      0.89900     -9.07885         0.041665     -0.014360      0.002410
     -1.12082      0.89900    -15.06120         0.039817     -0.014250      0.003098
     -1.84468     -5.03045    -12.07003         0.040636      0.013359      0.001975
     -3.29242     -5.03045     -6.08767         0.045145      0.012767      0.024689
     -3.29242      3.23244     -6.08767         0.038823      0.014529      0.003336
     -1.84468      3.23244    -12.07003         0.039698      0.014113      0.002638
     -0.99787     -0.89900     -2.93707        -0.040059      0.015282     -0.003290
      0.44986     -0.89900     -8.91943        -0.040828      0.014097     -0.001816
     -4.56430     -0.89900    -14.95300        -0.038833      0.014974     -0.003189
     -6.01203     -0.89900     -8.97064        -0.037686      0.022051     -0.001080
     -3.68846      1.12546    -18.03595        -0.042014      0.058354     -0.012885
     -5.13619      1.12546    -12.05359        -0.075099      0.103946      0.027871
     -0.12204      1.12546     -6.02002        -0.045317      0.058475     -0.003752
      1.32570      1.12546    -12.00238        -0.045133      0.058470     -0.004077
     -1.27279     -3.00599    -14.96943         0.044872      0.056540      0.005058
     -2.72052     -3.00599     -8.98708         0.044001      0.059463      0.001733
     -2.72052      5.25690     -8.98708         0.044485      0.057122      0.005187
     -1.27279      5.25690    -14.96943         0.046249      0.061259      0.002130
     -3.44439     -1.12546     -5.99590         0.041189     -0.054745      0.005198
     -1.99666     -1.12546    -11.97825         0.045027     -0.059183      0.003386
     -7.01081     -1.12546    -18.01182         0.044858     -0.059087      0.003389
     -8.45854     -1.12546    -12.02946         0.044172     -0.057830      0.004996
     -5.86006      3.00599     -9.06241        -0.015113     -0.035539      0.163318
     -4.41233      3.00599    -15.04477        -0.045181     -0.058103     -0.008572
     -4.41233     -5.25690    -15.04477        -0.044829     -0.058835     -0.003280
     -5.86006     -5.25690     -9.06241        -0.045038     -0.057777     -0.004019
 -----------------------------------------------------------------------------------
    total drift:                                0.000000     -0.000036      0.000045
```

## Frequencies at the wave vectors that the supercell holds, in THz

(0.000, 0.500, 0.500): 0.98 0.98 1.35 1.35 1.60 1.60 2.18 2.18 2.42 2.42 2.86 2.86 3.66 3.66 3.75 3.75 4.38 4.38 5.33 5.33 6.30 6.30 7.13 7.13 10.47 10.47 11.19 11.19 12.38 12.38 13.11 13.11 13.83 13.83 14.78 14.78

(0.500, 0.000, 0.500): 1.28 1.28 1.62 1.62 1.67 1.67 2.29 2.29 2.79 2.79 3.14 3.14 3.17 3.17 4.17 4.17 4.25 4.25 4.76 4.76 6.30 6.30 7.11 7.11 10.55 10.55 11.26 11.26 12.42 12.42 13.06 13.06 14.39 14.39 14.58 14.58

(0.500, 0.500, 0.000): 1.38 1.38 1.58 1.58 2.12 2.12 2.22 2.22 2.31 2.31 3.00 3.00 3.39 3.39 4.03 4.03 4.31 4.31 4.76 4.76 6.34 6.34 7.13 7.13 10.55 10.55 11.24 11.24 12.36 12.36 13.50 13.50 13.96 13.96 14.95 14.95

Further known sources of error: the mesh of k-points or wave vectors.
